# Thermoelectric transport: Sn4B6Pb5O18, polymorph S98

The nominal charges in Sn4B6Pb5O18 are Sn +2, B +3, Pb +2 and O -2.

Seebeck coefficient from the bands alone at 300 K, by net doping, for S98 with a gap of 3.40 eV, in μV/K (VASP, r²SCAN without spin–orbit coupling; BoltzTraP2; ± is the largest change with a tenth of the k-points left out)
| State | Carriers | 10¹⁸ per cm³ | 10¹⁹ | 10²⁰ | 10¹⁹, with the rate following the density of states |
| --- | --- | --- | --- | --- | --- |
| S98 | holes | +518 | +322 ± 1 | +140 | +270 |
| S98 | electrons | −574 | −377 ± 2 | −187 | −320 |

No power factor or zT
Neither is given for holes and electrons, since their scattering wasn't calculated.
